# Thermal expansion and heat capacity: NaZn6Cu6Ag5I24, polymorph S1238

The nominal charges in NaZn6Cu6Ag5I24 are Na +1, Zn +2, Cu +1, Ag +1 and I -1.

Thermal expansion and heat capacity of polymorph S1238, from harmonic phonons in the learned potential
| At 300 K | Value | Error bar | The bar covers |
| --- | --- | --- | --- |
| Volume expansion, first order (10⁻⁶/K) | 78.9 | ±6.2 | supercell, mesh and strain; the two theories |
| Volume expansion, quasi-harmonic over volume (10⁻⁶/K) | 85.1 | ±6.3 | the two theories; the fit's range |
| Grüneisen parameter, αBV/Cv | 0.96 | ±0.08 | supercell, mesh and strain; the two theories |
| Cp (J/(K mol of atoms)) | 24.98 | ±0.09 | supercell, mesh and strain; the expansion's bar |
| Vibrational entropy (J/(K mol of atoms)) | 50.40 | ±0.05 | supercell, mesh and strain |
| Static bulk modulus (GPa) | 15.1 | ±0.1 | supercell, mesh and strain |
| Bulk modulus, quasi-harmonic over volume (GPa) | 12.9 | ±0.1 | the fit's range |
| Cp (J/(g K)) | 0.239 | ±0.001 | supercell, mesh and strain; the expansion's bar |
| Debye temperature of the hot limit, from the mean square frequency (K) | 200 | not calculated | nothing |

Linear expansion of S1238 at 300 K, to first order (10⁻⁶/K)
| Run | Along a | Along b | Along c | Least principal value | Middle | Greatest |
| --- | --- | --- | --- | --- | --- | --- |
| Main | 41.4 | 12.6 | 14.0 | 9.6 | 14.6 | 54.7 |
| Repeated with other settings | 41.4 | 12.5 | 13.9 | 9.8 | 13.3 | 56.0 |

Against temperature
| T (K) | Volume expansion, first order (10⁻⁶/K) | Volume expansion, quasi-harmonic over volume (10⁻⁶/K) | Cp, first order (J/(g K)) | Bulk modulus, quasi-harmonic over volume (GPa) |
| --- | --- | --- | --- | --- |
| 100 | 69.3 | 70.8 | 0.202 | 14.3 |
| 200 | 77.2 | 81.0 | 0.231 | 13.6 |
| 300 | 78.9 | 85.1 | 0.239 | 12.9 |
| 400 | 79.5 | 88.2 | 0.244 | 12.3 |

Sources of the error bar on the first-order volume expansion of S1238, added in quadrature
| Source | Arithmetic | Change (10⁻⁶/K) |
| --- | --- | --- |
| supercell, mesh and strain | 79.11 − 78.90 | 0.21 |
| the two theories | 85.09 − 78.90 | 6.19 |

Limits and warnings
No bar covers anharmonicity beyond the quasi-harmonic level or the functional's error.
In S1238 60% of the rms force at 600 K isn't harmonic, so its values at that temperature and above are rough.
For Na in S1238 41% of the rms force isn't harmonic at 100 K, so that element's motion is rough from there.
No separate long-range electric term is added to the phonons, so the splitting of longitudinal from transverse optical modes is missing at Γ and rough near it.
Values above room temperature assume that the phase survives.

Wall time and hardware
The relaxation and the phonons at rest, under strain and at each volume, with their tests, in the learned potential, for S1238 (42 atoms in the cell): 24 s on one H100 and 20 CPU cores, both shared with up to five other calculations.
